# A pull to the peak of the stress for F1-1: KRbTa3AuO9

Its self-consistent runs, the preliminary ones and those for corrections included. Energies and band edges depend on the cutoff and k-points, and different programs and functionals share no zero. A gap that is reported also takes in k-points off these meshes
| Program | Functional | Cutoff (eV) | Cell | Å³/atom | k-points | Energy (eV) | Band edges on its mesh (eV) | Pressure (GPa) | Largest force (eV/Å) |
| --- | --- | --- | --- | --- | --- | --- | --- | --- | --- |
| Our DFT code | r2scan+rvv10 | 500 | Rb4K4Au4Ta12O36 | 15.542 | 7 | −211735.23075 | 7.8861 10.2878 | −0.003 | 0.0091 |
| Our DFT code | r2scan+rvv10 | 500 | Rb4K4Au4Ta12O36 | 15.542 | 26 | −211735.23069 | 7.8875 10.2878 | −0.003 | 0.0091 |
| Our DFT code | r2scan+rvv10 | 500 | Rb4K4Au4Ta12O36 | 15.610 | 10 | −211735.20238 | 7.8432 10.2450 | −0.384 | 0.0007 |
| Our DFT code | r2scan+rvv10 | 500 | Rb4K4Au4Ta12O36 | 15.766 | 10 | −211735.15970 | 7.7143 10.1204 | −1.243 | 0.0017 |
| Our DFT code | r2scan+rvv10 | 500 | Rb4K4Au4Ta12O36 | 15.766 | 10 | −211735.15441 | 7.7236 10.1044 | −1.291 | 0.0025 |
| Our DFT code | r2scan+rvv10 | 500 | Rb4K4Au4Ta12O36 | 15.609 | 10 | −211735.18838 | 7.8416 10.2361 | −0.339 | 0.0024 |
| Our DFT code | r2scan+rvv10 | 500 | Rb4K4Au4Ta12O36 | 15.609 | 10 | −211735.17669 | 7.8520 10.2379 | −0.440 | 0.0014 |
| Our DFT code | r2scan+rvv10 | 500 | Rb4K4Au4Ta12O36 | 15.609 | 10 | −211735.18400 | 7.8171 10.2532 | −0.132 | 0.0013 |
| Our DFT code | r2scan+rvv10 | 500 | Rb4K4Au4Ta12O36 | 15.596 | 10 | −211735.20270 | 7.8554 10.2570 | −0.324 | 0.0014 |
| Our DFT code | r2scan+rvv10 | 500 | Rb4K4Au4Ta12O36 | 15.749 | 10 | −211734.78692 | 7.7739 10.1018 | −1.269 | 0.0016 |
| Our DFT code | r2scan+rvv10 | 500 | Rb4K4Au4Ta12O36 | 15.764 | 10 | −211734.78903 | 7.7558 10.0956 | −1.278 | 0.0012 |
| Our DFT code | r2scan+rvv10 | 500 | Rb4K4Au4Ta12O36 | 15.965 | 10 | −211733.54598 | 7.6638 9.9107 | −2.512 | 0.0057 |
| Our DFT code | r2scan+rvv10 | 500 | Rb4K4Au4Ta12O36 | 15.974 | 10 | −211733.56485 | 7.6462 9.9189 | −2.446 | 0.0049 |
| Our DFT code | r2scan+rvv10 | 500 | Rb4K4Au4Ta12O36 | 15.963 | 10 | −211733.56599 | 7.6545 9.9324 | −2.377 | 0.0059 |
| Our DFT code | r2scan+rvv10 | 500 | Rb4K4Au4Ta12O36 | 16.131 | 10 | −211731.64462 | 7.5920 9.7983 | −3.552 | 0.0051 |
| Our DFT code | r2scan+rvv10 | 500 | Rb4K4Au4Ta12O36 | 16.119 | 10 | −211731.64621 | 7.6031 9.8010 | −3.515 | 0.0098 |
| Our DFT code | r2scan+rvv10 | 500 | Rb4K4Au4Ta12O36 | 16.248 | 10 | −211729.08207 | 7.5812 9.6917 | −4.269 | 0.0054 |
| Our DFT code | r2scan+rvv10 | 500 | Rb4K4Au4Ta12O36 | 16.295 | 10 | −211729.08683 | 7.5448 9.6610 | −4.418 | 0.0118 |
| Our DFT code | r2scan+rvv10 | 500 | Rb4K4Au4Ta12O36 | 16.447 | 10 | −211728.10959 | 7.0589 9.6862 | −1.815 | 0.0106 |
| Our DFT code | r2scan+rvv10 | 500 | Rb4K4Au4Ta12O36 | 16.527 | 10 | −211728.69120 | 6.9710 9.6031 | −2.023 | 0.0100 |
| Our DFT code | r2scan+rvv10 | 500 | Rb4K4Au4Ta12O36 | 16.415 | 10 | −211728.92292 | 7.0124 9.6643 | −1.682 | 0.0066 |
| Our DFT code | r2scan+rvv10 | 500 | Rb4K4Au4Ta12O36 | 16.331 | 10 | −211729.08151 | 7.0747 9.6692 | −1.648 | 0.0042 |
| Our DFT code | r2scan+rvv10 | 500 | Rb4K4Au4Ta12O36 | 15.982 | 10 | −211729.14170 | 7.3580 9.9101 | −1.123 | 0.0085 |
| Our DFT code | r2scan+rvv10 | 500 | Rb4K4Au4Ta12O36 | 16.122 | 10 | −211729.18279 | 7.2779 9.7693 | −1.643 | 0.0075 |
| Our DFT code | r2scan+rvv10 | 500 | Rb4K4Au4Ta12O36 | 16.112 | 10 | −211729.18790 | 7.2773 9.7890 | −1.552 | 0.0076 |
| Our DFT code | r2scan+rvv10 | 500 | Rb4K4Au4Ta12O36 | 16.086 | 10 | −211729.18802 | 7.2979 9.8093 | −1.493 | 0.0085 |
| Our DFT code | r2scan+rvv10 | 500 | Rb4K4Au4Ta12O36 | 16.210 | 10 | −211730.43685 | 7.5745 9.7299 | −4.030 | 0.0080 |
| Our DFT code | r2scan+rvv10 | 500 | Rb4K4Au4Ta12O36 | 16.374 | 10 | −211727.68513 | 7.4700 9.6384 | −3.215 | 0.0097 |
| Our DFT code | r2scan+rvv10 | 500 | Rb4K4Au4Ta12O36 | 16.618 | 10 | −211727.84669 | 7.2378 9.4178 | −3.659 | 0.0089 |
| Our DFT code | r2scan+rvv10 | 500 | Rb4K4Au4Ta12O36 | 16.913 | 10 | −211728.83766 | 6.7976 9.3546 | −3.820 | 0.0076 |
| Our DFT code | r2scan+rvv10 | 500 | Rb4K4Au4Ta12O36 | 16.803 | 10 | −211729.00824 | 6.8775 9.3471 | −3.561 | 0.0104 |
| Our DFT code | r2scan+rvv10 | 500 | Rb4K4Au4Ta12O36 | 16.323 | 10 | −211729.31114 | 7.2162 9.7473 | −2.001 | 0.0133 |
| Our DFT code | r2scan+rvv10 | 500 | Rb4K4Au4Ta12O36 | 16.197 | 10 | −211729.33473 | 7.3031 9.8394 | −1.684 | 0.0047 |
| Our DFT code | r2scan+rvv10 | 500 | Rb4K4Au4Ta12O36 | 16.181 | 10 | −211729.33627 | 7.3154 9.8418 | −1.692 | 0.0061 |
| Our DFT code | r2scan+rvv10 | 500 | Rb4K4Au4Ta12O36 | 16.253 | 10 | −211729.77857 | 7.5597 9.6974 | −4.252 | 0.0101 |
| Our DFT code | r2scan+rvv10 | 500 | Rb4K4Au4Ta12O36 | 16.335 | 10 | −211728.36830 | 7.5341 9.6350 | −4.387 | 0.0048 |
| Our DFT code | r2scan+rvv10 | 500 | Rb4K4Au4Ta12O36 | 16.394 | 10 | −211728.37614 | 7.4847 9.6157 | −4.210 | 0.0072 |
| Our DFT code | r2scan+rvv10 | 500 | Rb4K4Au4Ta12O36 | 16.596 | 10 | −211728.41937 | 7.2923 9.4791 | −4.037 | 0.0046 |
| Our DFT code | r2scan+rvv10 | 500 | Rb4K4Au4Ta12O36 | 16.941 | 10 | −211728.36888 | 6.9386 9.1196 | −4.467 | 0.0069 |
| Our DFT code | r2scan+rvv10 | 500 | Rb4K4Au4Ta12O36 | 16.650 | 10 | −211728.47214 | 7.2108 9.3965 | −3.866 | 0.0041 |
| Our DFT code | r2scan+rvv10 | 500 | Rb4K4Au4Ta12O36 | 16.621 | 10 | −211728.50464 | 7.2083 9.4022 | −3.650 | 0.0087 |
| Our DFT code | r2scan+rvv10 | 500 | Rb4K4Au4Ta12O36 | 16.535 | 10 | −211729.41204 | 7.0504 9.5500 | −3.185 | 0.0038 |
| Our DFT code | r2scan+rvv10 | 500 | Rb4K4Au4Ta12O36 | 16.203 | 10 | −211729.55600 | 7.3023 9.8554 | −1.636 | 0.0047 |
| Our DFT code | r2scan+rvv10 | 500 | Rb4K4Au4Ta12O36 | 16.257 | 10 | −211729.56483 | 7.2493 9.8169 | −2.001 | 0.0040 |
| Our DFT code | r2scan+rvv10 | 500 | Rb4K4Au4Ta12O36 | 16.151 | 10 | −211729.58520 | 7.3274 9.9217 | −1.538 | 0.0100 |
| Our DFT code | r2scan+rvv10 | 500 | Rb4K4Au4Ta12O36 | 16.109 | 10 | −211729.59635 | 7.3607 9.9605 | −1.325 | 0.0054 |
| Our DFT code | r2scan+rvv10 | 500 | Rb4K4Au4Ta12O36 | 16.066 | 10 | −211729.64368 | 7.4139 9.9745 | −1.354 | 0.0113 |
| Our DFT code | r2scan+rvv10 | 500 | Rb4K4Au4Ta12O36 | 15.937 | 10 | −211729.67452 | 7.5065 10.0747 | −0.542 | 0.0088 |
